# A swap for F1-1: V2Fe5Te2S8

Its self-consistent runs, the preliminary ones and those for corrections included. Energies and band edges depend on the cutoff and k-points, and different programs and functionals share no zero
| Program | Functional | Cutoff (eV) | Cell | Å³/atom | k-points | Energy (eV) | Pressure (GPa) | Largest force (eV/Å) |
| --- | --- | --- | --- | --- | --- | --- | --- | --- |
| Our DFT code | r2scan+rvv10 (spin) | 500 | Fe10V4Te4S16 | 17.092 | 14 | −98991.80418 | −0.308 | 0.1956 |
| Our DFT code | r2scan+rvv10 (spin) | 500 | Fe10V4Te4S16 | 17.047 | 30 | −98991.84371 | −0.002 | 0.0015 |
| Our DFT code | r2scan+rvv10 (spin) | 500 | Fe10V4Te4S16 | 17.047 | 56 | −98991.84708 | 0.052 | 0.0132 |
| Our DFT code | r2scan+rvv10 (spin) | 500 | Fe30V12Te12S48 | 17.047 | 8 | −296975.42477 | 0.468 | 0.0191 |
| Our DFT code | r2scan+rvv10 (spin) | 500 | Fe30V12Te12S48 | 17.047 | 8 | −296975.08367 | 0.364 | 0.3469 |
| Our DFT code | r2scan+rvv10 (spin) | 500 | Fe30V12Te12S48 | 17.047 | 8 | −296975.07335 | 0.587 | 0.5614 |
| Our DFT code | r2scan+rvv10 (spin) | 500 | V12Fe30Te12S48 | 17.047 | 8 | −296975.52454 | 0.329 | 0.0169 |
| Our DFT code | r2scan+rvv10 (spin) | 500 | V12Fe30Te12S48 | 17.047 | 8 | −296975.13066 | 0.352 | 0.2706 |
| Our DFT code | r2scan+rvv10 (spin) | 500 | V12Fe30Te12S48 | 17.047 | 8 | −296975.26838 | 0.504 | 0.5625 |
| Our DFT code | r2scan+rvv10 (spin) | 500 | V12Fe30Te12S48 | 17.047 | 8 | −296975.18235 | 0.712 | 0.0134 |
| Our DFT code | r2scan+rvv10 (spin) | 500 | V12Fe30Te12S48 | 17.047 | 8 | −296975.48612 | 0.691 | 0.2264 |
| Our DFT code | r2scan+rvv10 (spin) | 500 | V12Fe30Te12S48 | 17.047 | 8 | −296975.03384 | 0.704 | 0.6309 |
| Our DFT code | r2scan+rvv10 (spin) | 500 | V12Fe30Te12S48 | 17.047 | 8 | −296975.51587 | 0.643 | 0.0137 |
| Our DFT code | r2scan+rvv10 (spin) | 500 | Fe10V4Te4S16 | 17.047 | 16 | −98991.82963 | 0.226 | 0.0479 |
| Our DFT code | r2scan+rvv10 (spin) | 500 | Fe10V4Te4S16 | 17.047 | 56 | −98991.84708 |  |  |
| Our DFT code | r2scan+rvv10 (spin) | 500 | Fe10V4Te4S16 | 17.047 | 86 | −98991.82705 | 0.218 | 0.0485 |
